# A search for the first reaction for S2: HfMo3F22

Its self-consistent runs, the preliminary ones and those for corrections included. Energies and band edges depend on the cutoff and k-points, and different programs and functionals share no zero
| Program | Functional | Cutoff (eV) | Cell | Å³/atom | k-points | Energy (eV) | Pressure (GPa) | Largest force (eV/Å) |
| --- | --- | --- | --- | --- | --- | --- | --- | --- |
| VASP | r2scan+rvv10 (spin) | 500 | Hf4F16 | 11.810 | 11 | −317.80547 |  | 0.0531 |
| VASP | r2scan+rvv10 | 600 | Hf4F16 | 11.557 | 6 | −317.78259 | 0.008 | 0.0222 |
| VASP | r2scan+rvv10 | 600 | Hf4F16 | 11.557 | 32 | −317.78367 | 0.045 | 0.0213 |
| VASP | r2scan+rvv10 (spin) | 500 | Mo4F24 | 13.980 | 8 | −249.80265 |  | 0.0553 |
| VASP | r2scan+rvv10 | 600 | Mo4F24 | 13.336 | 6 | −249.78988 | −0.036 | 0.0077 |
| VASP | r2scan+rvv10 | 600 | Mo4F24 | 13.336 | 16 | −249.79214 | 0.004 | 0.0087 |
| VASP | r2scan+rvv10 (spin) | 500 | Hf6F24 | 12.062 | 8 | −476.41559 |  | 0.1046 |
| VASP | r2scan+rvv10 | 600 | Hf6F24 | 11.857 | 6 | −476.40001 | 0.163 | 0.0254 |
| VASP | r2scan+rvv10 | 600 | Hf6F24 | 11.857 | 21 | −476.40094 | 0.191 | 0.0243 |
| VASP | r2scan+rvv10 (spin) | 500 | Ag2F1 | 14.834 | 24 | −42.90805 |  | 0.1391 |
| VASP | r2scan+rvv10 | 600 | Ag2F1 | 14.563 | 28 | −42.88066 | 0.032 | 0.0129 |
| VASP | r2scan+rvv10 (spin) | 500 | Ag2F1 | 14.563 | 69 | −42.87838 |  | 0.0071 |
| VASP | r2scan+rvv10 | 500 | Ag2F1 | 14.563 | 69 | −42.87837 |  | 0.0102 |
| VASP | r2scan+rvv10 (spin) | 500 | Ag2F1 | 14.563 | 69 | −42.87837 |  | 0.0152 |
| VASP | r2scan+rvv10 (spin) | 500 | Ag4F2 | 14.563 | 92 | −85.75259 |  | 0.0108 |
| VASP | r2scan+rvv10 | 600 | Ag2F1 | 14.563 | 303 | −42.91054 | −0.033 | 0.0083 |
| VASP | r2scan+rvv10 (spin) | 500 | Mo4F20 | 14.004 | 9 | −227.43891 |  | 0.3297 |
| VASP | r2scan+rvv10 (spin) | 600 | Mo4F20 | 13.339 | 9 | −227.47987 | −0.032 | 0.0236 |
| VASP | r2scan+rvv10 (spin) | 600 | Mo4F20 | 13.339 | 34 | −227.47938 | −0.066 | 0.0237 |
| VASP | r2scan+rvv10 | 500 | Mo4F20 | 13.339 | 14 | −226.17392 |  | 0.6518 |
| VASP | r2scan+rvv10 (spin) | 500 | Mo4F20 | 13.339 | 14 | −227.50688 |  | 0.0249 |
| VASP | r2scan+rvv10 (spin) | 500 | Mo4F20 | 13.339 | 14 | −227.61737 |  | 0.2260 |
| VASP | r2scan+rvv10 (spin) | 500 | Mo4F20 | 13.339 | 19 | −227.55205 |  | 0.1334 |
| VASP | r2scan+rvv10 (spin) | 600 | Mo4F20 | 13.339 | 24 | −227.58990 | −0.290 | 0.2323 |
| VASP | r2scan+rvv10 (spin) | 500 | Hf8F32 | 11.915 | 6 | −635.57654 |  | 0.0982 |
| VASP | r2scan+rvv10 | 600 | Hf8F32 | 11.664 | 4 | −635.54712 | 0.129 | 0.0127 |
| VASP | r2scan+rvv10 | 600 | Hf8F32 | 11.664 | 12 | −635.54594 | 0.142 | 0.0129 |
| VASP | r2scan+rvv10 (spin) | 500 | Ag1Mo1F6 | 14.965 | 26 | −81.02543 |  | 0.3637 |
| VASP | r2scan+rvv10 (spin) | 600 | Ag1Mo1F6 | 14.446 | 26 | −81.08787 | 0.081 | 0.0312 |
| VASP | r2scan+rvv10 (spin) | 600 | Ag1Mo1F6 | 14.446 | 112 | −81.08829 | 0.135 | 0.0317 |
| VASP | r2scan+rvv10 | 500 | Ag1Mo1F6 | 14.446 | 51 | −80.63793 |  | 0.2363 |
| VASP | r2scan+rvv10 (spin) | 500 | Ag1Mo1F6 | 14.446 | 51 | −81.06679 |  | 0.0303 |
| VASP | r2scan+rvv10 (spin) | 500 | Ag2Mo2F12 | 14.446 | 21 | −162.16374 |  | 0.0228 |
| VASP | r2scan+rvv10 (spin) | 500 | Ag1Mo1F6 | 14.446 | 42 | −81.06753 |  | 0.0304 |
| VASP | r2scan+rvv10 (spin) | 500 | Ag2Mo2F12 | 14.446 | 21 | −162.14294 |  | 0.0338 |
| VASP | r2scan+rvv10 (spin) | 500 | Ag1Mo1F6 | 14.446 | 42 | −81.06574 |  | 0.0357 |
| VASP | r2scan+rvv10 (spin) | 500 | Ag2Mo2F12 | 14.446 | 22 | −162.15063 |  | 0.0386 |
| VASP | r2scan+rvv10 (spin) | 500 | Ag2Mo2F12 | 14.446 | 21 | −162.16388 |  | 0.0260 |
| VASP | r2scan+rvv10 (spin) | 500 | Ag1Mo1F6 | 14.446 | 42 | −81.06639 |  | 0.0301 |
| VASP | r2scan+rvv10 (spin) | 600 | Ag2Mo2F12 | 14.446 | 46 | −162.17429 | 0.143 | 0.0326 |
